# Phonons of AlPO4 in DFT: Al5N3P2O12

Calculated with VASP (r²SCAN+rVV10) and phonopy.

## The displacements

| Run | Atom | Displacement (Å) | Energy above the undisplaced cell (meV) | Restoring force over displacement (eV/Å²) | Electronic steps |
| --- | --- | --- | --- | --- | --- |
| 1 | O 1 | −0.0100 −0.0173 0.0000 | 10.72 | 45.395 | 13 |
| 2 | O 1 | −0.0200 0.0000 0.0000 | 5.34 | 19.337 | 12 |
| 3 | O 1 | 0.0000 0.0000 −0.0200 | 5.72 | 21.115 | 13 |
| 4 | O 25 | −0.0100 −0.0173 0.0000 | 8.35 | 35.120 | 13 |
| 5 | O 25 | −0.0200 0.0000 0.0000 | 5.71 | 22.022 | 13 |
| 6 | O 25 | 0.0000 0.0000 −0.0200 | 7.71 | 32.188 | 13 |
| 7 | Al 49 | −0.0100 −0.0173 0.0000 | 7.51 | 30.811 | 13 |
| 8 | Al 49 | 0.0000 0.0000 −0.0200 | 7.51 | 30.769 | 13 |
| 9 | P 61 | −0.0100 −0.0173 0.0000 | 15.20 | 70.198 | 13 |
| 10 | P 61 | 0.0000 0.0000 −0.0200 | 15.04 | 68.528 | 13 |
| 11 | O 1 | 0.0100 0.0173 0.0000 | 10.93 | 49.446 | 12 |
| 12 | O 1 | 0.0200 0.0000 0.0000 | 5.21 | 20.026 | 13 |
| 13 | O 1 | 0.0000 0.0000 0.0200 | 5.58 | 21.921 | 13 |
| 14 | O 25 | 0.0100 0.0173 0.0000 | 8.60 | 36.153 | 12 |
| 15 | O 25 | 0.0200 0.0000 0.0000 | 5.63 | 21.291 | 10 |
| 16 | O 25 | 0.0000 0.0000 0.0200 | 7.46 | 30.241 | 13 |
| 17 | Al 49 | 0.0100 0.0173 0.0000 | 7.22 | 29.305 | 13 |
| 18 | P 61 | 0.0100 0.0173 0.0000 | 14.78 | 66.297 | 13 |
| 19 | Al 49 | 0.0000 0.0000 0.0200 | 7.51 | 30.785 | 13 |
| 20 | P 61 | 0.0000 0.0000 0.0200 | 15.05 | 68.542 | 13 |

## The run that the report quotes

```
DAV:   7    -0.671303219560E+03    0.54802E-04   -0.28851E-05   680   0.209E-02    0.136E-01
DAV:   8    -0.671303135790E+03    0.83769E-04   -0.10821E-05   632   0.165E-02    0.466E-02
DAV:   9    -0.671303107097E+03    0.28693E-04   -0.78451E-06   520   0.111E-02    0.103E-02
DAV:  10    -0.671303110209E+03   -0.31121E-05   -0.29323E-06   400   0.738E-03    0.950E-03
DAV:  11    -0.671303107405E+03    0.28044E-05   -0.12788E-06   392   0.721E-03    0.575E-03
DAV:  12    -0.671303103885E+03    0.35199E-05   -0.41784E-07   376   0.398E-03    0.982E-04
DAV:  13    -0.671303104403E+03   -0.51827E-06   -0.16623E-07   368   0.284E-03
   1 F= -.67130310E+03 E0= -.67130310E+03  d E =-.476073E-13
```

```
  FREE ENERGIE OF THE ION-ELECTRON SYSTEM (eV)
  ---------------------------------------------------
  free  energy   TOTEN  =      -671.30310440 eV

  energy  without entropy=     -671.30310440  energy(sigma->0) =     -671.30310440
 POSITION                                       TOTAL-FORCE (eV/Angst)
 -----------------------------------------------------------------------------------
     -5.98145     -5.36633     -8.56719         0.001594     -0.000674      0.019555
    -10.87407     -5.36633     -8.56719        -0.001395     -0.020641      0.025568
     -8.42776     -1.12920     -8.56719        -0.120154     -0.148687      0.195880
     -3.53514     -1.12920     -8.56719         0.004334      0.004834      0.016700
     -4.59345     -6.73406     -1.30857        -0.018131      0.005281     -0.001855
     -9.48607     -6.73406     -1.30857        -0.001289      0.006149      0.005598
     -7.03976     -2.49692     -1.30857        -0.017455     -0.010520     -0.012423
     -2.14714     -2.49692     -1.30857        -0.004355      0.001589      0.006323
     -4.10296     -4.84815     -4.93789         0.006597     -0.013418     -0.000688
     -8.99558     -4.84815     -4.93789         0.002513     -0.011299     -0.000620
     -6.54927     -0.61102     -4.93789         0.001673     -0.006053     -0.007333
     -1.65665     -0.61102     -4.93789         0.004689     -0.009017      0.002587
    -13.32038     -7.34507     -9.57937         0.127697     -0.154558      0.182605
     -8.42776     -7.34507     -9.57937         0.006855     -0.005229      0.000831
     -5.98145     -3.10794     -9.57937         0.012521     -0.030737      0.009730
    -10.87407     -3.10794     -9.57937         0.009512     -0.010758      0.003642
    -11.93238     -5.97735     -5.95005         0.003437     -0.015189     -0.028468
     -7.03976     -5.97735     -5.95005        -0.009535     -0.002980     -0.009703
     -4.59345     -1.74021     -5.95005        -0.012769      0.001593     -0.010400
     -9.48607     -1.74021     -5.95005         0.004278      0.000764     -0.017873
    -11.44189     -7.86325     -2.32074         0.001446      0.008342     -0.023298
     -6.54927     -7.86325     -2.32074        -0.001479      0.005479     -0.013466
     -4.10296     -3.62612     -2.32074         0.000662      0.003155     -0.016714
     -8.99558     -3.62612     -2.32074        -0.003393      0.001154     -0.016686
    -11.53632     -7.99872     -7.92307         0.276200      0.142591      0.465997
     -6.64370     -7.99872     -7.92307         0.002899     -0.000687      0.008275
     -4.19739     -3.76158     -7.92307         0.005550      0.002375      0.012544
     -9.09001     -3.76158     -7.92307         0.003676      0.007921      0.005606
    -11.76785     -5.99139     -0.66446         0.009627      0.010280     -0.013073
     -6.87523     -5.99139     -0.66446        -0.002093      0.000563      0.000849
     -4.42892     -1.75425     -0.66446         0.019754     -0.008271     -0.014858
     -9.32154     -1.75425     -0.66446        -0.009512     -0.006711     -0.001557
    -13.39048     -7.19556     -4.29377        -0.000111      0.004531     -0.011689
     -8.49786     -7.19556     -4.29377        -0.003472      0.003796     -0.008358
     -6.05155     -2.95843     -4.29377        -0.003542      0.006927     -0.011275
    -10.94417     -2.95843     -4.29377        -0.000178      0.003609     -0.006915
     -4.19739     -4.71268    -10.22348        -0.003659      0.009938      0.004043
     -9.09001     -4.71268    -10.22348        -0.005466      0.004198      0.010969
     -6.64370     -0.47555    -10.22348        -0.239267      0.124489      0.426771
     -1.75108     -0.47555    -10.22348        -0.002843      0.001127      0.006711
     -4.42892     -6.72001     -6.59417         0.011162     -0.007860     -0.003405
     -9.32154     -6.72001     -6.59417        -0.018149     -0.009195     -0.016526
     -6.87523     -2.48288     -6.59417        -0.008107      0.009397     -0.014848
     -1.98261     -2.48288     -6.59417         0.003612     -0.000426     -0.000931
     -6.05155     -5.51584     -2.96486        -0.001666      0.002722     -0.008506
    -10.94417     -5.51584     -2.96486         0.001652      0.005973     -0.012825
     -8.49786     -1.27870     -2.96486        -0.001735      0.003670     -0.013251
     -3.60524     -1.27870     -2.96486         0.001607      0.002911     -0.009970
     -7.52888      0.00000     -3.62931         0.003722     -0.000935      0.029344
     -2.63626      0.00000     -3.62931         0.003733     -0.002387      0.012570
     -5.08257     -4.23713     -3.62931         0.003786     -0.000986      0.015906
     -9.97519     -4.23713     -3.62931         0.003703     -0.000991      0.015853
     -6.02080     -6.52020     -7.25862        -0.007285      0.008377     -0.015547
    -10.91342     -6.52020     -7.25862         0.039610      0.083199      0.038524
     -8.46711     -2.28307     -7.25862        -0.022792     -0.048731      0.033194
     -3.57449     -2.28307     -7.25862         0.000154     -0.002075     -0.010220
     -3.57449     -6.19120      0.00000         0.018779     -0.054360      0.033588
     -8.46711     -6.19120      0.00000        -0.003857     -0.008487     -0.010087
     -6.02080     -1.95407      0.00000        -0.042387      0.075935      0.038391
     -1.12818     -1.95407      0.00000         0.003442      0.001994     -0.015333
     -7.53246      0.00000     -9.05328        -0.039500      0.030356     -1.370840
     -2.63984      0.00000     -9.07328        -0.005432     -0.000142     -0.017220
     -5.08615     -4.23713     -9.07328        -0.009502      0.004460     -0.027658
     -9.97877     -4.23713     -9.07328        -0.001278      0.004509     -0.027528
     -6.01901     -6.52330     -1.81466         0.014838     -0.006195      0.012234
    -10.91163     -6.52330     -1.81466        -0.010145     -0.015547      0.026986
     -8.46532     -2.28617     -1.81466         0.021021      0.002723      0.026922
     -3.57270     -2.28617     -1.81466        -0.007664     -0.000670      0.020561
     -3.57270     -6.18810     -5.44397        -0.015716      0.012226      0.027174
     -8.46532     -6.18810     -5.44397         0.012944      0.008603      0.020545
     -6.01901     -1.95097     -5.44397         0.015669     -0.006431      0.027104
     -1.12639     -1.95097     -5.44397        -0.009636      0.003109      0.012267
 -----------------------------------------------------------------------------------
    total drift:                                0.000363     -0.000610      0.000011
```

## Frequencies at the wave vectors that the supercell holds, in THz

(0.500, 0.000, 0.000): 1.91 2.16 2.17 3.19 3.59 3.99 4.08 4.41 4.99 5.07 6.01 6.33 6.65 7.12 7.66 7.66 8.07 10.31 10.42 10.76 10.96 12.13 12.69 13.13 13.21 13.40 13.55 14.00 14.08 14.37 15.42 15.74 17.50 18.95 20.11 20.41 21.37 22.34 22.34 22.55 22.75 23.64 33.03 33.15 33.18 33.29 33.30 33.50 33.66 33.81 33.82 35.40 36.30 36.74
